# Thermal conductivity of the lattice: Sm4Au3Br11, polymorph S7

The nominal charges in Sm4Au3Br11 are Sm +2, Au +1 and Br -1.

Thermal conductivity of the lattice of polymorph S7, from three-phonon and isotope scattering in the learned potential (phono3py, relaxation times, with the terms between branches)
| T (K) | Mean over directions (W/(m K)) | Share from coherence between branches |
| --- | --- | --- |
| 100 | 1.19 | 11% |
| 200 | 0.683 | 26% |
| 300 | 0.528 | 36% |
| 600 | 0.376 | 55% |
| 900 | 0.324 | 66% |

At 300 K, in W/(m K)
| Mean | Error bar | Along a | Along b | Along c | Mean with 30 nm grains |
| --- | --- | --- | --- | --- | --- |
| 0.53 | ±0.17 | 0.371 | 0.762 | 0.452 | 0.425 |

Sources of the error bar of S7, added in quadrature
| Source | Arithmetic | Change (W/(m K)) |
| --- | --- | --- |
| Mesh, carried on to an endless one | (0.528 − 0.469)/(∛(147/60) − 1) | 0.169 |
| Range of the constants | 0.472 − 0.469 | 0.003 |

Diffusivity κ/C and effusivity √(κC) of S7, from the mean conductivity and the harmonic heat capacity
| T (K) | κ (W/(m K)) | C (MJ/(m³ K)) | Diffusivity (mm²/s) | Effusivity (W √s/(m² K)) |
| --- | --- | --- | --- | --- |
| 100 | 1.19 | 1.20 | 0.985 | 1200 |
| 300 | 0.528 | 1.44 | 0.367 | 870 |
| 600 | 0.376 | 1.47 | 0.256 | 740 |

The modes of S7 at 300 K, with medians weighted by the heat carried as particles
| Median frequency (THz) | Speed (km/s) | Lifetime (ps) | Mean free path (nm) |
| --- | --- | --- | --- |
| 0.6 | 1.05 | 9.4 | 11 |

Anharmonicity of S7
| T (K) | Width ÷ frequency, capped at 100%, mean by heat capacity | Heat capacity in overdamped modes | Anharmonic share of the rms force |
| --- | --- | --- | --- |
| 100 | 1.1% | 0.0% | 18% |
| 300 | 3.3% | 0.0% | 30% |
| 600 | 6.5% | 0.0% | 42% |

Limits and warnings
The bar is the mean's alone, and covers the mesh and the range of the third-order constants, but those constants weren't tested against DFT for S7. It doesn't cover the harmonic supercell's size, four-phonon scattering, the shift of frequencies with temperature or defects, which may matter more.
In S7 a coarser mesh changes the value at 300 K by −11%, so it isn't converged to better than that.
This is the lattice's part alone. If it is a metal, as in the DFT that relaxed it, the electrons carry heat too and scatter the phonons, and both are left out.
The potential has no spins, so magnetic order, its heat capacity and its coupling to the lattice are left out.
In S7 42% of the rms force at 600 K isn't harmonic, so its values at that temperature and above are rough.
No separate long-range electric term is added to the phonons, so the splitting of longitudinal from transverse optical modes is missing at Γ and rough near it.
The values are for a perfect crystal, and assume that the phase survives at each temperature.

Wall time and hardware
The test of anharmonicity, the third-order constants and phono3py's three runs, in the learned potential, for S7 (36 atoms in the cell): 1,063 s on one H100 and 20 CPU cores, both shared with up to five other calculations.


